# Thermal expansion and heat capacity: BaEuZnBr6, polymorph F3

The nominal charges in BaEuZnBr6 are Ba +2, Eu +2, Zn +2 and Br -1.

Thermal expansion and heat capacity of polymorph F3, from harmonic phonons in the learned potential
Polymorph F3 is an ensemble of orderings, and the values are those of ordering F3-1 (P1, 36 atoms) alone. It stands for 8% of the weight at 300 K, which is its own and that of any other orderings that weren't calculated and are assigned to it. It is periodic, so disorder among the sites isn't included.
| At 300 K | Value | Error bar | The bar covers |
| --- | --- | --- | --- |
| Volume expansion, first order (10⁻⁶/K) | 61.3 | ±10.3 | supercell, mesh and strain; the two theories |
| Volume expansion, quasi-harmonic over volume (10⁻⁶/K) | 71.6 | ±10.3 | the two theories; the fit's range |
| Grüneisen parameter, αBV/Cv | 1.41 | ±0.24 | supercell, mesh and strain; the two theories |
| Cp (J/(K mol of atoms)) | 24.99 | ±0.22 | supercell, mesh and strain; the expansion's bar |
| Vibrational entropy (J/(K mol of atoms)) | 46.76 | ±0.05 | supercell, mesh and strain |
| Static bulk modulus (GPa) | 29.0 | ±0.1 | supercell, mesh and strain |
| Bulk modulus, quasi-harmonic over volume (GPa) | 25.4 | ±0.2 | the fit's range |
| Cp (J/(g K)) | 0.270 | ±0.002 | supercell, mesh and strain; the expansion's bar |
| Debye temperature of the hot limit, from the mean square frequency (K) | 212 | not calculated | nothing |

Linear expansion of F3 at 300 K, to first order (10⁻⁶/K)
| Run | Along a | Along b | Along c | Least principal value | Middle | Greatest |
| --- | --- | --- | --- | --- | --- | --- |
| Main | 24.2 | 26.0 | 11.5 | 10.9 | 20.8 | 29.7 |
| Repeated with other settings | 23.9 | 25.3 | 12.3 | 11.8 | 20.6 | 28.9 |

Against temperature
| T (K) | Volume expansion, first order (10⁻⁶/K) | Volume expansion, quasi-harmonic over volume (10⁻⁶/K) | Cp, first order (J/(g K)) | Bulk modulus, quasi-harmonic over volume (GPa) |
| --- | --- | --- | --- | --- |
| 100 | 52.4 | 55.7 | 0.223 | 27.7 |
| 200 | 59.7 | 66.3 | 0.259 | 26.6 |
| 300 | 61.3 | 71.6 | 0.270 | 25.4 |
| 400 | 61.9 | 76.4 | 0.275 | 24.1 |
| 600 | 62.4 | 87.2 | 0.282 | 21.5 |

Sources of the error bar on the first-order volume expansion of F3, added in quadrature
| Source | Arithmetic | Change (10⁻⁶/K) |
| --- | --- | --- |
| supercell, mesh and strain | 61.28 − 61.34 | −0.06 |
| the two theories | 71.62 − 61.34 | 10.28 |

Limits and warnings
No bar covers anharmonicity beyond the quasi-harmonic level or the functional's error.
The potential has no spins, so magnetic order, its heat capacity and its coupling to the lattice are left out.
In F3 45% of the rms force at 600 K isn't harmonic, so its values at that temperature and above are rough.
No separate long-range electric term is added to the phonons, so the splitting of longitudinal from transverse optical modes is missing at Γ and rough near it.
Values above room temperature assume that the phase survives.

Wall time and hardware
The relaxation and the phonons at rest, under strain and at each volume, with their tests, in the learned potential, for F3 (36 atoms in the cell): 12 s on one H100 and 20 CPU cores, both shared with up to five other calculations.
